# The insertion of one atom for S1: LiSn2Pd2Cl9

Its self-consistent runs, the preliminary ones and those for corrections included. Energies and band edges depend on the cutoff and k-points, and different programs and functionals share no zero
| Program | Functional | Cutoff (eV) | Cell | Å³/atom | k-points | Energy (eV) | Pressure (GPa) | Largest force (eV/Å) |
| --- | --- | --- | --- | --- | --- | --- | --- | --- |
| VASP | r2scan+rvv10 | 600 | Li2Pd2Sn2Cl9 | 25.082 | 7 | −167.90151 | 0.288 | 0.9247 |
| VASP | r2scan+rvv10 (spin) | 600 | Li2Pd2Sn2Cl9 | 25.082 | 7 | −168.00899 | 0.371 | 0.9439 |
| VASP | r2scan+rvv10 (spin) | 600 | Li2Pd2Sn2Cl9 | 24.374 | 7 | −168.37734 | 0.004 | 0.0263 |
| VASP | r2scan+rvv10 | 600 | Li2Pd2Sn2Cl9 | 25.527 | 7 | −167.83583 | 0.466 | 0.7079 |
| VASP | r2scan+rvv10 (spin) | 600 | Li2Pd2Sn2Cl9 | 25.527 | 7 | −167.92320 | 0.527 | 0.7275 |
| VASP | r2scan+rvv10 (spin) | 600 | Li2Pd2Sn2Cl9 | 25.455 | 7 | −168.20143 | 0.031 | 0.0360 |
| VASP | r2scan+rvv10 (spin) | 600 | Li2Pd2Sn2Cl9 | 24.344 | 7 | −168.37835 | 0.010 | 0.0155 |
| VASP | r2scan+rvv10 (spin) | 600 | Li2Pd2Sn2Cl9 | 24.381 | 7 | −168.37824 | 0.007 | 0.0137 |
| VASP | r2scan+rvv10 (spin) | 600 | Li2Pd2Sn2Cl9 | 24.387 | 7 | −168.37821 | −0.008 | 0.0103 |
| VASP | r2scan+rvv10 (spin) | 600 | Li2Pd2Sn2Cl9 | 24.387 | 18 | −168.37793 | 0.065 | 0.0099 |
| VASP | r2scan+rvv10 | 600 | Li1Pd2Sn2Cl9 | 26.310 | 7 | −161.87603 | 0.008 | 0.0152 |
| VASP | r2scan+rvv10 | 600 | Li1Pd2Sn2Cl9 | 26.310 | 18 | −161.87546 | 0.053 | 0.0153 |
| VASP | r2scan+rvv10 (spin) | 600 | Li1Pd2Sn2Cl9 | 26.282 | 7 | −161.87584 | 0.017 | 0.0343 |
| VASP | r2scan+rvv10 (spin) | 600 | Li1Pd2Sn2Cl9 | 26.318 | 7 | −161.87599 | −0.037 | 0.0271 |
| VASP | r2scan+rvv10 | 600 | Li1Pd2Sn2Cl9 | 26.282 | 18 | −161.87518 | 0.084 | 0.0334 |
| VASP | r2scan+rvv10 (spin) | 600 | Li2Pd2Sn2Cl9 | 24.387 | 18 | −168.37792 | 0.069 | 0.0099 |
| VASP | r2scan+rvv10 (spin) | 500 | Pd2Cl4 | 23.257 | 14 | −69.23004 |  | 0.0046 |
| VASP | r2scan+rvv10 | 600 | Pd2Cl4 | 21.706 | 14 | −69.29580 | −0.017 | 0.0032 |
| VASP | r2scan+rvv10 | 600 | Pd2Cl4 | 21.706 | 64 | −69.29589 | 0.092 | 0.0048 |
| VASP | r2scan+rvv10 | 600 | Pd2Cl4 | 21.706 | 52 | −69.29586 | 0.091 | 0.0048 |
| VASP | r2scan+rvv10 (spin) | 500 | Sn4Cl16 | 35.209 | 6 | −212.02109 |  | 0.0291 |
| VASP | r2scan+rvv10 | 600 | Sn4Cl16 | 30.026 | 4 | −212.37461 | −0.039 | 0.0073 |
| VASP | r2scan+rvv10 | 600 | Sn4Cl16 | 29.821 | 5 | −212.38299 | −0.001 | 0.0052 |
| VASP | r2scan+rvv10 | 600 | Sn4Cl16 | 29.821 | 14 | −212.38515 | 0.055 | 0.0047 |
| VASP | r2scan+rvv10 (spin) | 500 | Sn1Pd3 | 16.046 | 10 | −89.52990 |  | 0.0000 |
| VASP | r2scan+rvv10 | 600 | Sn1Pd3 | 15.871 | 10 | −89.56018 | 0.039 | 0.0000 |
| VASP | r2scan+rvv10 (spin) | 500 | Sn1Pd3 | 15.871 | 28 | −89.56654 |  | 0.0000 |
| VASP | r2scan+rvv10 | 500 | Sn1Pd3 | 15.871 | 28 | −89.56654 |  | 0.0000 |
| VASP | r2scan+rvv10 | 600 | Sn1Pd3 | 15.871 | 84 | −89.60040 | −0.164 | 0.0000 |
| VASP | r2scan+rvv10 (spin) | 500 | Sn1Li2Cl6 | 22.368 | 7 | −81.56321 |  | 0.0096 |
| VASP | r2scan+rvv10 | 600 | Sn1Li2Cl6 | 22.362 | 7 | −81.58458 | 0.012 | 0.0019 |
| VASP | r2scan+rvv10 | 600 | Sn1Li2Cl6 | 22.362 | 19 | −81.58543 | 0.081 | 0.0025 |
